# Phonons of In2O3 in DFT: Na2Li3In2Cu3Ag2Sn4S2O12

Calculated with VASP (r²SCAN+rVV10) and phonopy.

## The displacements

| Run | Atom | Displacement (Å) | Energy above the undisplaced cell (meV) | Restoring force over displacement (eV/Å²) | Electronic steps |
| --- | --- | --- | --- | --- | --- |
| 1 | O 1 | 0.0000 0.0000 0.0200 | 2.89 | 14.087 | 17 |
| 2 | O 1 | 0.0000 0.0200 0.0000 | 2.21 | 10.603 | 14 |
| 3 | O 1 | −0.0200 0.0000 0.0000 | 1.90 | 10.829 | 20 |
| 4 | In 49 | 0.0000 0.0141 0.0141 | 3.15 | 17.140 | 23 |
| 5 | In 49 | −0.0200 0.0000 0.0000 | 3.20 | 15.625 | 13 |
| 6 | In 53 | 0.0000 0.0000 0.0200 | 3.35 | 16.450 | 16 |
| 7 | O 1 | 0.0000 0.0000 −0.0200 | 2.95 | 14.252 | 16 |
| 8 | O 1 | 0.0000 −0.0200 0.0000 | 1.23 | 10.800 | 35 |
| 9 | O 1 | 0.0200 0.0000 0.0000 | 2.20 | 10.533 | 11 |
| 10 | In 49 | 0.0000 −0.0141 −0.0141 | 3.60 | 17.050 | 27 |
| 11 | In 49 | 0.0200 0.0000 0.0000 | 3.22 | 15.602 | 5 |
| 12 | In 53 | 0.0000 0.0000 −0.0200 | 3.35 | 16.321 | 18 |

## The run that the report quotes

```
DAV:  10    -0.114084882289E+04    0.54138E-03   -0.11614E-03 10784   0.829E-01    0.117E+00
DAV:  11    -0.114084874651E+04    0.76376E-04   -0.31258E-04 13352   0.351E-01    0.752E-01
DAV:  12    -0.114084868977E+04    0.56742E-04   -0.89565E-05 10200   0.253E-01    0.699E-01
DAV:  13    -0.114084865295E+04    0.36825E-04   -0.20192E-05  7392   0.227E-01    0.700E-01
DAV:  14    -0.114084856412E+04    0.88830E-04   -0.30352E-04  9848   0.786E-01    0.356E-01
DAV:  15    -0.114084858566E+04   -0.21546E-04   -0.26870E-04 12488   0.177E-01    0.314E-01
DAV:  16    -0.114084858768E+04   -0.20185E-05   -0.23767E-05  8232   0.594E-02
   1 F= -.11408486E+04 E0= -.11408486E+04  d E =-.413191E-11
```

```
  FREE ENERGIE OF THE ION-ELECTRON SYSTEM (eV)
  ---------------------------------------------------
  free  energy   TOTEN  =     -1140.84858768 eV

  energy  without entropy=    -1140.84858768  energy(sigma->0) =    -1140.84858768
 POSITION                                       TOTAL-FORCE (eV/Angst)
 -----------------------------------------------------------------------------------
     -6.03198      1.42243      3.72906         0.009223      0.001600      0.003233
     -0.96551      6.48889      8.79552         0.001783      0.003899     -0.005101
     -3.72906      9.16742      3.64404        -0.010025     -0.001318      0.003515
     -8.79552      4.10095      8.71050        -0.000654     -0.002292     -0.005745
     -6.40387      6.03198      3.64404         0.001107     -0.000159      0.000810
     -1.33741      0.96551      8.71050         0.003488     -0.004339     -0.014244
     -0.96551      3.64404      6.40387         0.005828     -0.004278      0.005232
     -6.03198      8.71050      1.33741         0.001548     -0.001555     -0.002338
     -1.33741      6.03198      1.42243        -0.000405     -0.003032     -0.003861
     -6.40387      0.96551      6.48889        -0.009226     -0.001322      0.004928
     -0.96551      1.42243      1.33741        -0.002629      0.003065     -0.013141
     -6.03198      6.48889      6.40387        -0.002123      0.002731      0.000687
     -6.48889      8.79552      4.10095        -0.001617     -0.004814      0.007815
     -1.42243      3.72906      9.16742        -0.000070     -0.000831     -0.002797
     -6.48889      6.40387      9.16742        -0.001459      0.000042     -0.002045
     -1.42243      1.33741      4.10095         0.020231     -0.017008      0.035088
     -8.71050      1.33741      9.16742        -0.000708     -0.001920     -0.010511
     -3.64404      6.40387      4.10095        -0.001498     -0.001874      0.003202
     -9.16742      1.42243      6.40387         0.014748      0.030770      0.048934
     -4.10095      6.48889      1.33741        -0.001056      0.000488     -0.002051
     -8.71050      3.72906      4.10095         0.001694      0.007235      0.006779
     -3.64404      8.79552      9.16742         0.002050      0.001631     -0.005066
     -8.71050      8.79552      6.03198         0.023109     -0.018082      0.035136
     -3.64404      3.72906      0.96551         0.000380      0.000924     -0.002391
     -6.03198      3.64404      8.79552        -0.000719     -0.001122     -0.001920
     -0.96551      8.71050      3.72906         0.012691      0.025536      0.047559
     -4.10095      3.64404      3.72906        -0.002507      0.001317      0.001273
     -9.16742      8.71050      8.79552        -0.004018      0.001622     -0.012119
     -8.79552      0.96551      3.64404        -0.024820     -0.016758      0.051335
     -3.72906      6.03198      8.71050         0.000220      0.000679     -0.002570
     -3.72906      0.96551      1.42243        -0.003147      0.000558     -0.003575
     -8.79552      6.03198      6.48889        -0.000645      0.006947      0.003035
     -6.40387      4.10095      1.42243         0.000774      0.000896     -0.000958
     -1.33741      9.16742      6.48889        -0.028048     -0.019849      0.055789
     -6.48889      3.72906      6.03198        -0.003010     -0.001550      0.002871
     -1.42243      8.79552      0.96551        -0.001609     -0.000878     -0.011577
     -4.10095      1.42243      8.79552         0.000877      0.000370     -0.002253
     -9.16742      6.48889      3.72906         0.005159     -0.002693      0.005856
     -8.79552      9.16742      1.42243         0.002053     -0.003444     -0.013245
     -3.72906      4.10095      6.48889        -0.000015      0.000128      0.002290
     -1.33741      4.10095      3.64404         0.000113      0.007459      0.001031
     -6.40387      9.16742      8.71050        -0.002503      0.000802     -0.005222
     -6.48889      1.33741      0.96551         0.000201      0.001085     -0.005481
     -1.42243      6.40387      6.03198         0.000120      0.007302      0.006475
     -8.71050      6.40387      0.96551         0.001473     -0.001253     -0.003376
     -3.64404      1.33741      6.03198        -0.000277     -0.005128      0.007697
     -9.16742      3.64404      1.33741         0.001029      0.001698     -0.005324
     -4.10095      8.71050      6.40387         0.009096     -0.000261      0.002413
      0.00000      7.59970      2.18936        -0.006055      0.019619      0.026003
     -5.06646      2.53323      7.25583         0.002114      0.002570      0.008265
     -5.06646      7.59970      2.87710         0.002021      0.002105     -0.006599
      0.00000      2.53323      7.94357        -0.006230      0.019383      0.012041
      0.00000      0.00000      5.08646        -0.058809      0.058738     -0.329002
     -5.06646      5.06646      0.00000         0.000523     -0.000658      0.002938
     -5.06646      0.00000      0.00000         0.000202      0.002213      0.006903
      0.00000      5.06646      5.06646         0.001342     -0.001800     -0.011027
     -7.59970      2.87710      0.00000         0.001872     -0.006311      0.008418
     -2.53323      7.94357      5.06646         0.002676     -0.009829     -0.036725
     -7.59970      2.18936      5.06646         0.002204      0.004338     -0.035517
     -2.53323      7.25583      0.00000         0.001933      0.007663      0.007898
     -5.06646      2.53323      2.18936         0.000312     -0.002829      0.009315
      0.00000      7.59970      7.25583         0.003893     -0.038194      0.028140
      0.00000      2.53323      2.87710         0.002617     -0.037965      0.013244
     -5.06646      7.59970      7.94357        -0.000073     -0.002454     -0.004873
     -7.25583      0.00000      2.53323        -0.029172      0.007347      0.012323
     -2.18936      5.06646      7.59970        -0.008713     -0.002117      0.001100
     -2.53323      2.87710      5.06646         0.003735     -0.014640     -0.015502
     -7.59970      7.94357      0.00000        -0.000076     -0.006725      0.010116
      0.00000      0.00000      0.00000        -0.002200     -0.002178      0.019708
     -5.06646      5.06646      5.06646         0.002946      0.000033     -0.005979
      0.00000      5.06646      0.00000         0.000166     -0.000342      0.007244
     -5.06646      0.00000      5.06646         0.001565      0.000535     -0.011681
     -2.53323      2.18936      0.00000         0.000588      0.006945      0.010094
     -7.59970      7.25583      5.06646         0.004251      0.000627     -0.015713
     -7.94357      5.06646      2.53323         0.004856     -0.001327      0.001199
     -2.87710      0.00000      7.59970        -0.015904      0.007733      0.012616
     -7.94357      0.00000      7.59970         0.040294     -0.002562      0.031716
     -2.87710      5.06646      2.53323         0.009769      0.000336      0.002550
     -7.25583      5.06646      7.59970        -0.004867      0.000130      0.002234
     -2.18936      0.00000      2.53323         0.026014     -0.003405      0.032479
 -----------------------------------------------------------------------------------
    total drift:                                0.002609     -0.001242      0.001945
```

## Frequencies at the wave vectors that the supercell holds, in THz

(0.500, 0.500, 0.500): 2.35 2.35 2.35 2.48 2.48 2.75 2.78 2.78 2.78 2.84 2.84 2.92 2.92 2.92 3.39 3.55 3.55 3.55 3.70 3.70 4.28 4.57 4.57 4.57 4.67 4.67 4.67 5.03 5.21 5.21 5.21 5.31 5.31 5.31 6.21 6.21 6.21 6.22 6.22 6.22 6.82 6.82 6.85 6.85 7.56 7.56 7.56 7.76 9.17 9.17 9.17 9.31 9.31 9.31 9.46 9.64 9.64 9.64 9.69 9.69 10.65 10.65 10.65 10.68 10.68 10.72 10.72 10.72 10.76 11.46 11.46 11.47 11.47 11.70 11.70 11.70 11.77 11.77 11.77 11.91 11.91 11.91 12.27 12.27 12.27 13.07 13.07 13.07 13.39 13.46 14.37 14.37 14.37 14.63 14.63 15.28 15.40 15.40 15.40 16.47 16.47 16.47 16.57 16.57 16.57 16.57 16.57 17.46 17.46 17.46 17.75 17.75 17.75 18.26 18.26 18.26 18.28 18.84 18.84 18.84

Further known sources of error: the electrons' incomplete convergence.
